# A search for the easiest hydrolysis for S44: KSe5Br3N4O3

Its self-consistent runs, the preliminary ones and those for corrections included. Energies and band edges depend on the cutoff and k-points, and different programs and functionals share no zero
| Program | Functional | Cutoff (eV) | Cell | Å³/atom | k-points | Energy (eV) | Pressure (GPa) | Largest force (eV/Å) |
| --- | --- | --- | --- | --- | --- | --- | --- | --- |
| VASP | r2scan+rvv10 (spin) | 500 | N4 | 22.291 | 15 | −36.05273 |  | 0.8849 |
| VASP | r2scan+rvv10 | 600 | N4 | 20.298 | 9 | −36.10098 | 0.019 | 0.0264 |
| VASP | r2scan+rvv10 | 600 | N4 | 20.020 | 9 | −36.10134 | 0.048 | 0.0305 |
| VASP | r2scan+rvv10 | 600 | N4 | 20.020 | 39 | −36.10165 | −0.016 | 0.0299 |
| VASP | r2scan+rvv10 (spin) | 500 | Se8O16 | 15.414 | 7 | −223.52324 |  | 0.1769 |
| VASP | r2scan+rvv10 | 600 | Se8O16 | 14.462 | 5 | −223.63395 | 0.028 | 0.0123 |
| VASP | r2scan+rvv10 | 600 | Se8O16 | 14.462 | 12 | −223.63981 | 0.015 | 0.0177 |
| VASP | r2scan+rvv10 (spin) | 500 | K2Se1Br6 | 32.068 | 3 | −117.97140 |  | 0.0354 |
| VASP | r2scan+rvv10 | 600 | K2Se1Br6 | 30.701 | 3 | −118.00262 | 0.041 | 0.0062 |
| VASP | r2scan+rvv10 | 600 | K2Se1Br6 | 30.701 | 8 | −117.99000 | 0.078 | 0.0184 |
| VASP | r2scan+rvv10 | 600 | O1H2 | 650.000 | 1 | −15.06425 | −0.002 | 0.0013 |
| VASP | r2scan+rvv10 | 600 | O1H2 | 650.000 | 1 | −15.06426 | −0.002 | 0.0012 |
| VASP | r2scan+rvv10 | 600 | H1Br1 | 975.000 | 1 | −16.70240 | −0.000 | 0.0005 |
| VASP | r2scan+rvv10 (spin) | 500 | K4H12Se8O24 | 14.085 | 5 | −379.38283 |  | 0.2432 |
| VASP | r2scan+rvv10 | 600 | K4H12Se8O24 | 12.637 | 5 | −379.84789 | 0.001 | 0.0203 |
| VASP | r2scan+rvv10 | 600 | K4H12Se8O24 | 12.637 | 18 | −379.84927 | −0.058 | 0.0209 |
| VASP | r2scan+rvv10 (spin) | 500 | K1Br1 | 36.099 | 8 | −25.18646 |  | 0.0000 |
| VASP | r2scan+rvv10 | 600 | K1Br1 | 34.927 | 8 | −25.19224 | 0.014 | 0.0000 |
| VASP | r2scan+rvv10 | 600 | K1Br1 | 34.927 | 20 | −25.19265 | 0.019 | 0.0000 |
| VASP | r2scan+rvv10 (spin) | 500 | H8Se4O12 | 11.821 | 8 | −175.02273 |  | 0.1974 |
| VASP | r2scan+rvv10 | 600 | H8Se4O12 | 10.926 | 8 | −175.15840 | 0.044 | 0.0126 |
| VASP | r2scan+rvv10 | 600 | H8Se4O12 | 10.926 | 24 | −175.16133 | −0.045 | 0.0168 |

Further known sources of error: forms, sites, paths or phases that the search missed.
